# Tests for magnetic moments: Mg3Ga2B4O12

The nominal charges in Mg3Ga2B4O12 are Mg +2, Ga +3, B +3 and O -2.

Our DFT code, spin-polarised r²SCAN, polymorph F1 (state F1-1), seeded moments: parallel (some lines and columns)
Crystal: 21 atoms, lattice volume = 207.116 Å³
Starting moments: Σ|m| = 21 μB on 21 of 21 sites
SCF iter   1: F=-20822.745314 eV  dr2=2.54e1  M=0.000 μB ∫|m|=1.783 μB
SCF iter   2: F=-20829.184378 eV  dr2=1.03e1  M=0.000 μB ∫|m|=1.268 μB
SCF iter  10: F=-20832.523793 eV  dr2=3.66e-6  M=0.000 μB ∫|m|=0.049 μB
SCF iter  18: F=-20832.523999 eV  dr2=1.11e-11  M=0.000 μB ∫|m|=0.000 μB
SCF converged after 18 iterations
Magnetization: 0.0000 μB (70.0000 up, 70.0000 down)
Absolute magnetization: 0.0000 μB (∫|ρ↑−ρ↓|, with the PAW one-centre terms)
E sigma→0 (E₀):  -20832.523999 eV

Our DFT code, spin-polarised r²SCAN, polymorph F1 (state F1-1), seeded moments: opposed 1 (some lines and columns)
Crystal: 21 atoms, lattice volume = 207.116 Å³
Starting moments: Σ|m| = 21 μB on 21 of 21 sites
SCF iter   1: F=-20822.441776 eV  dr2=2.49e1  M=0.000 μB ∫|m|=3.452 μB
SCF iter   2: F=-20828.834972 eV  dr2=1.02e1  M=0.000 μB ∫|m|=2.833 μB
SCF iter  10: F=-20832.523704 eV  dr2=1.26e-5  M=0.000 μB ∫|m|=0.062 μB
SCF iter  18: F=-20832.523999 eV  dr2=1.17e-11  M=0.000 μB ∫|m|=0.000 μB
SCF converged after 18 iterations
Magnetization: 0.0000 μB (70.0000 up, 70.0000 down)
Absolute magnetization: 0.0000 μB (∫|ρ↑−ρ↓|, with the PAW one-centre terms)
E sigma→0 (E₀):  -20832.523999 eV

Our DFT code, spin-polarised r²SCAN, polymorph F1 (state F1-1), seeded moments: opposed 2 (some lines and columns)
Crystal: 21 atoms, lattice volume = 207.116 Å³
Starting moments: Σ|m| = 21 μB on 21 of 21 sites
SCF iter   1: F=-20822.357368 eV  dr2=2.51e1  M=0.000 μB ∫|m|=2.946 μB
SCF iter   2: F=-20828.876308 eV  dr2=1.03e1  M=0.000 μB ∫|m|=2.362 μB
SCF iter  10: F=-20832.523506 eV  dr2=6.11e-6  M=0.000 μB ∫|m|=0.077 μB
SCF iter  18: F=-20832.523999 eV  dr2=1.35e-11  M=0.000 μB ∫|m|=0.000 μB
SCF converged after 18 iterations
Magnetization: 0.0000 μB (70.0000 up, 70.0000 down)
Absolute magnetization: 0.0000 μB (∫|ρ↑−ρ↓|, with the PAW one-centre terms)
E sigma→0 (E₀):  -20832.523999 eV

Our DFT code, spin-polarised r²SCAN, polymorph F3 (state F3-1), seeded moments: parallel (some lines and columns)
Crystal: 21 atoms, lattice volume = 199.622 Å³
Starting moments: Σ|m| = 21 μB on 21 of 21 sites
SCF iter   1: F=-20822.436703 eV  dr2=2.55e1  M=0.000 μB ∫|m|=1.773 μB
SCF iter   2: F=-20828.958991 eV  dr2=1.05e1  M=0.000 μB ∫|m|=1.252 μB
SCF iter  10: F=-20832.425058 eV  dr2=3.17e-6  M=0.000 μB ∫|m|=0.047 μB
SCF iter  18: F=-20832.425248 eV  dr2=8.15e-12  M=0.000 μB ∫|m|=0.000 μB
SCF converged after 18 iterations
Magnetization: 0.0000 μB (70.0000 up, 70.0000 down)
Absolute magnetization: 0.0000 μB (∫|ρ↑−ρ↓|, with the PAW one-centre terms)
E sigma→0 (E₀):  -20832.425248 eV

Our DFT code, spin-polarised r²SCAN, polymorph F3 (state F3-1), seeded moments: opposed 1 (some lines and columns)
Crystal: 21 atoms, lattice volume = 199.622 Å³
Starting moments: Σ|m| = 21 μB on 21 of 21 sites
SCF iter   1: F=-20821.966559 eV  dr2=2.52e1  M=0.000 μB ∫|m|=3.572 μB
SCF iter   2: F=-20828.566690 eV  dr2=1.04e1  M=0.000 μB ∫|m|=2.910 μB
SCF iter  10: F=-20832.424934 eV  dr2=1.93e-5  M=0.000 μB ∫|m|=0.063 μB
SCF iter  18: F=-20832.425248 eV  dr2=6.70e-12  M=0.000 μB ∫|m|=0.000 μB
SCF converged after 18 iterations
Magnetization: 0.0000 μB (70.0000 up, 70.0000 down)
Absolute magnetization: 0.0000 μB (∫|ρ↑−ρ↓|, with the PAW one-centre terms)
E sigma→0 (E₀):  -20832.425248 eV

Our DFT code, spin-polarised r²SCAN, polymorph F3 (state F3-1), seeded moments: opposed 2 (some lines and columns)
Crystal: 21 atoms, lattice volume = 199.622 Å³
Starting moments: Σ|m| = 21 μB on 21 of 21 sites
SCF iter   1: F=-20821.957091 eV  dr2=2.54e1  M=0.000 μB ∫|m|=2.761 μB
SCF iter   2: F=-20828.663765 eV  dr2=1.04e1  M=0.000 μB ∫|m|=2.189 μB
SCF iter  10: F=-20832.424774 eV  dr2=7.53e-6  M=0.000 μB ∫|m|=0.073 μB
SCF iter  18: F=-20832.425248 eV  dr2=1.80e-11  M=0.000 μB ∫|m|=0.000 μB
SCF converged after 18 iterations
Magnetization: 0.0000 μB (70.0000 up, 70.0000 down)
Absolute magnetization: 0.0000 μB (∫|ρ↑−ρ↓|, with the PAW one-centre terms)
E sigma→0 (E₀):  -20832.425248 eV

Our DFT code, spin-polarised r²SCAN, polymorph S13, seeded moments: parallel (some lines and columns)
Crystal: 63 atoms, lattice volume = 605.792 Å³
Starting moments: Σ|m| = 63 μB on 63 of 63 sites
SCF iter   1: F=-62467.491693 eV  dr2=7.62e1  M=0.000 μB ∫|m|=5.333 μB
SCF iter   2: F=-62486.928185 eV  dr2=3.12e1  M=0.000 μB ∫|m|=3.769 μB
SCF iter  10: F=-62497.175001 eV  dr2=9.12e-6  M=0.000 μB ∫|m|=0.136 μB
SCF iter  18: F=-62497.175534 eV  dr2=2.33e-11  M=0.000 μB ∫|m|=0.000 μB
SCF converged after 18 iterations
Magnetization: 0.0000 μB (210.0000 up, 210.0000 down)
Absolute magnetization: 0.0000 μB (∫|ρ↑−ρ↓|, with the PAW one-centre terms)
E sigma→0 (E₀):  -62497.175534 eV

Our DFT code, spin-polarised r²SCAN, polymorph S13, seeded moments: opposed 1 (some lines and columns)
Crystal: 63 atoms, lattice volume = 605.792 Å³
Starting moments: Σ|m| = 63 μB on 63 of 63 sites
SCF iter   1: F=-62466.374887 eV  dr2=7.51e1  M=0.000 μB ∫|m|=9.311 μB
SCF iter   2: F=-62485.920902 eV  dr2=3.09e1  M=0.000 μB ∫|m|=7.562 μB
SCF iter  10: F=-62497.174418 eV  dr2=2.70e-5  M=0.000 μB ∫|m|=0.201 μB
SCF iter  18: F=-62497.175534 eV  dr2=2.48e-11  M=0.000 μB ∫|m|=0.000 μB
SCF converged after 18 iterations
Magnetization: 0.0000 μB (210.0000 up, 210.0000 down)
Absolute magnetization: 0.0000 μB (∫|ρ↑−ρ↓|, with the PAW one-centre terms)
E sigma→0 (E₀):  -62497.175534 eV

Our DFT code, spin-polarised r²SCAN, polymorph S13, seeded moments: opposed 2 (some lines and columns)
Crystal: 63 atoms, lattice volume = 605.792 Å³
Starting moments: Σ|m| = 63 μB on 63 of 63 sites
SCF iter   1: F=-62466.341008 eV  dr2=7.54e1  M=0.000 μB ∫|m|=8.739 μB
SCF iter   2: F=-62485.980348 eV  dr2=3.10e1  M=0.000 μB ∫|m|=7.029 μB
SCF iter  10: F=-62497.174418 eV  dr2=3.04e-5  M=0.000 μB ∫|m|=0.193 μB
SCF iter  18: F=-62497.175534 eV  dr2=2.30e-11  M=0.000 μB ∫|m|=0.000 μB
SCF converged after 18 iterations
Magnetization: 0.0000 μB (210.0000 up, 210.0000 down)
Absolute magnetization: 0.0000 μB (∫|ρ↑−ρ↓|, with the PAW one-centre terms)
E sigma→0 (E₀):  -62497.175534 eV

Our DFT code, spin-polarised r²SCAN, polymorph S17, seeded moments: parallel (some lines and columns)
Crystal: 63 atoms, lattice volume = 593.140 Å³
Starting moments: Σ|m| = 63 μB on 63 of 63 sites
SCF iter   1: F=-62467.707410 eV  dr2=7.55e1  M=0.000 μB ∫|m|=5.298 μB
SCF iter   2: F=-62486.834085 eV  dr2=3.11e1  M=0.000 μB ∫|m|=3.738 μB
SCF iter  10: F=-62497.074932 eV  dr2=8.11e-6  M=0.000 μB ∫|m|=0.142 μB
SCF iter  18: F=-62497.075519 eV  dr2=2.26e-11  M=0.000 μB ∫|m|=0.000 μB
SCF converged after 18 iterations
Magnetization: 0.0000 μB (210.0000 up, 210.0000 down)
Absolute magnetization: 0.0000 μB (∫|ρ↑−ρ↓|, with the PAW one-centre terms)
E sigma→0 (E₀):  -62497.075519 eV

Our DFT code, spin-polarised r²SCAN, polymorph S17, seeded moments: opposed 1 (some lines and columns)
Crystal: 63 atoms, lattice volume = 593.140 Å³
Starting moments: Σ|m| = 63 μB on 63 of 63 sites
SCF iter   1: F=-62466.510232 eV  dr2=7.44e1  M=0.000 μB ∫|m|=9.471 μB
SCF iter   2: F=-62485.866811 eV  dr2=3.08e1  M=0.000 μB ∫|m|=7.660 μB
SCF iter  10: F=-62497.074285 eV  dr2=3.90e-5  M=0.000 μB ∫|m|=0.210 μB
SCF iter  18: F=-62497.075519 eV  dr2=2.67e-11  M=0.000 μB ∫|m|=0.000 μB
SCF converged after 18 iterations
Magnetization: 0.0000 μB (210.0000 up, 210.0000 down)
Absolute magnetization: 0.0000 μB (∫|ρ↑−ρ↓|, with the PAW one-centre terms)
E sigma→0 (E₀):  -62497.075519 eV

Our DFT code, spin-polarised r²SCAN, polymorph S17, seeded moments: opposed 2 (some lines and columns)
Crystal: 63 atoms, lattice volume = 593.140 Å³
Starting moments: Σ|m| = 63 μB on 63 of 63 sites
SCF iter   1: F=-62466.495328 eV  dr2=7.46e1  M=0.000 μB ∫|m|=8.887 μB
SCF iter   2: F=-62485.962546 eV  dr2=3.09e1  M=0.000 μB ∫|m|=7.072 μB
SCF iter  10: F=-62497.074306 eV  dr2=2.89e-5  M=0.000 μB ∫|m|=0.205 μB
SCF iter  18: F=-62497.075519 eV  dr2=2.93e-11  M=0.000 μB ∫|m|=0.000 μB
SCF converged after 18 iterations
Magnetization: 0.0000 μB (210.0000 up, 210.0000 down)
Absolute magnetization: 0.0000 μB (∫|ρ↑−ρ↓|, with the PAW one-centre terms)
E sigma→0 (E₀):  -62497.075519 eV

Our DFT code, spin-polarised r²SCAN, polymorph S22, seeded moments: parallel (some lines and columns)
Crystal: 21 atoms, lattice volume = 195.235 Å³
Starting moments: Σ|m| = 21 μB on 21 of 21 sites
SCF iter   1: F=-20823.080548 eV  dr2=2.42e1  M=0.000 μB ∫|m|=1.752 μB
SCF iter   2: F=-20829.104654 eV  dr2=1.00e1  M=0.000 μB ∫|m|=1.232 μB
SCF iter  10: F=-20832.320811 eV  dr2=2.13e-6  M=0.000 μB ∫|m|=0.050 μB
SCF iter  18: F=-20832.321038 eV  dr2=1.01e-11  M=0.000 μB ∫|m|=0.000 μB
SCF converged after 18 iterations
Magnetization: 0.0000 μB (70.0000 up, 70.0000 down)
Absolute magnetization: 0.0000 μB (∫|ρ↑−ρ↓|, with the PAW one-centre terms)
E sigma→0 (E₀):  -20832.321038 eV

Our DFT code, spin-polarised r²SCAN, polymorph S22, seeded moments: opposed 1 (some lines and columns)
Crystal: 21 atoms, lattice volume = 195.235 Å³
Starting moments: Σ|m| = 21 μB on 21 of 21 sites
SCF iter   1: F=-20822.744273 eV  dr2=2.37e1  M=0.000 μB ∫|m|=3.432 μB
SCF iter   2: F=-20828.764887 eV  dr2=9.89e0  M=0.000 μB ∫|m|=2.810 μB
SCF iter  10: F=-20832.320590 eV  dr2=1.78e-5  M=0.000 μB ∫|m|=0.075 μB
SCF iter  18: F=-20832.321038 eV  dr2=9.05e-12  M=0.000 μB ∫|m|=0.000 μB
SCF converged after 18 iterations
Magnetization: 0.0000 μB (70.0000 up, 70.0000 down)
Absolute magnetization: 0.0000 μB (∫|ρ↑−ρ↓|, with the PAW one-centre terms)
E sigma→0 (E₀):  -20832.321038 eV

Our DFT code, spin-polarised r²SCAN, polymorph S22, seeded moments: opposed 2 (some lines and columns)
Crystal: 21 atoms, lattice volume = 195.235 Å³
Starting moments: Σ|m| = 21 μB on 21 of 21 sites
SCF iter   1: F=-20822.613246 eV  dr2=2.40e1  M=0.000 μB ∫|m|=2.776 μB
SCF iter   2: F=-20828.802262 eV  dr2=9.97e0  M=0.000 μB ∫|m|=2.206 μB
SCF iter  10: F=-20832.320474 eV  dr2=8.62e-6  M=0.000 μB ∫|m|=0.080 μB
SCF iter  18: F=-20832.321038 eV  dr2=8.97e-12  M=0.000 μB ∫|m|=0.000 μB
SCF converged after 18 iterations
Magnetization: 0.0000 μB (70.0000 up, 70.0000 down)
Absolute magnetization: 0.0000 μB (∫|ρ↑−ρ↓|, with the PAW one-centre terms)
E sigma→0 (E₀):  -20832.321038 eV

Our DFT code, spin-polarised r²SCAN, polymorph S25, seeded moments: parallel (some lines and columns)
Crystal: 21 atoms, lattice volume = 195.004 Å³
Starting moments: Σ|m| = 21 μB on 21 of 21 sites
SCF iter   1: F=-20823.049331 eV  dr2=2.42e1  M=0.000 μB ∫|m|=1.753 μB
SCF iter   2: F=-20829.094403 eV  dr2=1.00e1  M=0.000 μB ∫|m|=1.232 μB
SCF iter  10: F=-20832.308494 eV  dr2=2.12e-6  M=0.000 μB ∫|m|=0.050 μB
SCF iter  18: F=-20832.308721 eV  dr2=9.44e-12  M=0.000 μB ∫|m|=0.000 μB
SCF converged after 18 iterations
Magnetization: 0.0000 μB (70.0000 up, 70.0000 down)
Absolute magnetization: 0.0000 μB (∫|ρ↑−ρ↓|, with the PAW one-centre terms)
E sigma→0 (E₀):  -20832.308721 eV

Our DFT code, spin-polarised r²SCAN, polymorph S25, seeded moments: opposed 1 (some lines and columns)
Crystal: 21 atoms, lattice volume = 195.004 Å³
Starting moments: Σ|m| = 21 μB on 21 of 21 sites
SCF iter   1: F=-20822.713642 eV  dr2=2.37e1  M=0.000 μB ∫|m|=3.436 μB
SCF iter   2: F=-20828.749015 eV  dr2=9.89e0  M=0.000 μB ∫|m|=2.813 μB
SCF iter  10: F=-20832.308298 eV  dr2=1.84e-5  M=0.000 μB ∫|m|=0.073 μB
SCF iter  18: F=-20832.308721 eV  dr2=9.81e-12  M=0.000 μB ∫|m|=0.000 μB
SCF converged after 18 iterations
Magnetization: 0.0000 μB (70.0000 up, 70.0000 down)
Absolute magnetization: 0.0000 μB (∫|ρ↑−ρ↓|, with the PAW one-centre terms)
E sigma→0 (E₀):  -20832.308721 eV

Our DFT code, spin-polarised r²SCAN, polymorph S25, seeded moments: opposed 2 (some lines and columns)
Crystal: 21 atoms, lattice volume = 195.004 Å³
Starting moments: Σ|m| = 21 μB on 21 of 21 sites
SCF iter   1: F=-20822.434825 eV  dr2=2.41e1  M=0.000 μB ∫|m|=2.987 μB
SCF iter   2: F=-20828.721259 eV  dr2=9.99e0  M=0.000 μB ∫|m|=2.382 μB
SCF iter  10: F=-20832.308187 eV  dr2=1.15e-5  M=0.000 μB ∫|m|=0.076 μB
SCF iter  18: F=-20832.308721 eV  dr2=1.43e-11  M=0.000 μB ∫|m|=0.000 μB
SCF converged after 18 iterations
Magnetization: 0.0000 μB (70.0000 up, 70.0000 down)
Absolute magnetization: 0.0000 μB (∫|ρ↑−ρ↓|, with the PAW one-centre terms)
E sigma→0 (E₀):  -20832.308721 eV
